# A search for the first reaction for F2-1: K2Na5Li19Cu4Ag2Cl32

Its self-consistent runs, the preliminary ones and those for corrections included. Energies and band edges depend on the cutoff and k-points, and different programs and functionals share no zero
| Program | Functional | Cutoff (eV) | Cell | Å³/atom | k-points | Energy (eV) | Pressure (GPa) | Largest force (eV/Å) |
| --- | --- | --- | --- | --- | --- | --- | --- | --- |
| VASP | r2scan+rvv10 (spin) | 500 | Ag1Cl1 | 21.444 | 10 | −25.80402 |  | 0.0000 |
| VASP | r2scan+rvv10 | 600 | Ag1Cl1 | 20.829 | 8 | −25.82017 | 0.023 | 0.0000 |
| VASP | r2scan+rvv10 | 600 | Ag1Cl1 | 20.829 | 29 | −25.83056 | 0.046 | 0.0000 |
| VASP | r2scan+rvv10 (spin) | 500 | Cl4Cu3 | 20.841 | 8 | −59.62369 |  | 0.0148 |
| VASP | r2scan+rvv10 | 600 | Cl4Cu3 | 20.216 | 12 | −59.58396 | 0.021 | 0.0034 |
| VASP | r2scan+rvv10 (spin) | 500 | Cl4Cu3 | 20.216 | 18 | −59.60940 |  | 0.0207 |
| VASP | r2scan+rvv10 | 500 | Cl4Cu3 | 20.216 | 18 | −59.59872 |  | 0.0183 |
| VASP | r2scan+rvv10 (spin) | 500 | Cl4Cu3 | 20.216 | 18 | −59.60940 |  | 0.0211 |
| VASP | r2scan+rvv10 (spin) | 500 | Cl4Cu3 | 20.216 | 21 | −59.60941 |  | 0.0204 |
| VASP | r2scan+rvv10 (spin) | 600 | Cl4Cu3 | 20.216 | 48 | −59.61349 | 0.201 | 0.0224 |
| VASP | r2scan+rvv10 (spin) | 500 | Li1Cl1 | 16.998 | 10 | −14.03082 |  | 0.0000 |
| VASP | r2scan+rvv10 | 600 | Li1Cl1 | 16.451 | 10 | −14.03993 | −0.006 | 0.0000 |
| VASP | r2scan+rvv10 | 600 | Li1Cl1 | 16.451 | 35 | −14.04104 | 0.012 | 0.0000 |
| VASP | r2scan+rvv10 (spin) | 500 | Na1Cl1 | 21.943 | 10 | −13.30872 |  | 0.0000 |
| VASP | r2scan+rvv10 | 600 | Na1Cl1 | 21.407 | 8 | −13.31157 | 0.001 | 0.0000 |
| VASP | r2scan+rvv10 | 600 | Na1Cl1 | 21.407 | 22 | −13.31332 | 0.087 | 0.0000 |
| VASP | r2scan+rvv10 (spin) | 500 | K4Cu4Cl10 | 24.650 | 6 | −157.99734 |  | 0.1032 |
| VASP | r2scan+rvv10 (spin) | 600 | K4Cu4Cl10 | 24.301 | 9 | −158.03093 | −0.010 | 0.0080 |
| VASP | r2scan+rvv10 | 500 | K4Cu4Cl10 | 24.301 | 13 | −157.82145 |  | 0.0720 |
| VASP | r2scan+rvv10 (spin) | 500 | K4Cu4Cl10 | 24.301 | 13 | −158.04091 |  | 0.0328 |
| VASP | r2scan+rvv10 (spin) | 500 | K4Cu4Cl10 | 24.301 | 18 | −157.96688 |  | 0.1126 |
| VASP | r2scan+rvv10 (spin) | 500 | K4Cu4Cl10 | 24.301 | 13 | −158.04092 |  | 0.0327 |
| VASP | r2scan+rvv10 (spin) | 600 | K4Cu4Cl10 | 24.301 | 32 | −158.05545 | −0.002 | 0.0228 |
| VASP | r2scan+rvv10 (spin) | 500 | Ag3Cl4 | 23.251 | 19 | −83.69706 |  | 0.0850 |
| VASP | r2scan+rvv10 | 600 | Ag3Cl4 | 22.211 | 28 | −83.78773 | −0.010 | 0.0102 |
| VASP | r2scan+rvv10 (spin) | 500 | Ag3Cl4 | 22.211 | 50 | −83.72723 |  | 0.0439 |
| VASP | r2scan+rvv10 | 500 | Ag3Cl4 | 22.211 | 50 | −83.72723 |  | 0.0417 |
| VASP | r2scan+rvv10 (spin) | 500 | Ag3Cl4 | 22.211 | 50 | −83.72723 |  | 0.0432 |
| VASP | r2scan+rvv10 (spin) | 500 | Ag3Cl4 | 22.211 | 50 | −83.72722 |  | 0.0432 |
| VASP | r2scan+rvv10 | 600 | Ag3Cl4 | 22.211 | 152 | −83.79564 | 0.021 | 0.0433 |
| VASP | r2scan+rvv10 (spin) | 500 | K4Ag4Cl12 | 26.258 | 6 | −202.39513 |  | 0.0901 |
| VASP | r2scan+rvv10 (spin) | 600 | K4Ag4Cl12 | 25.058 | 9 | −202.80638 | 0.081 | 0.0048 |
| VASP | r2scan+rvv10 (spin) | 600 | K4Ag4Cl12 | 25.044 | 9 | −202.80626 | 0.086 | 0.0062 |
| VASP | r2scan+rvv10 (spin) | 500 | K4Ag4Cl12 | 25.058 | 12 | −202.72316 |  | 0.0365 |
| VASP | r2scan+rvv10 | 500 | K4Ag4Cl12 | 25.058 | 12 | −202.72317 |  | 0.0374 |
| VASP | r2scan+rvv10 | 600 | K4Ag4Cl12 | 25.058 | 26 | −202.84487 | 0.125 | 0.0147 |
| VASP | r2scan+rvv10 (spin) | 500 | K4Cu4Cl12 | 24.316 | 7 | −171.76968 |  | 0.3450 |
| VASP | r2scan+rvv10 (spin) | 600 | K4Cu4Cl12 | 23.138 | 7 | −171.91980 | −0.023 | 0.0040 |
| VASP | r2scan+rvv10 | 500 | K4Cu4Cl12 | 23.138 | 7 | −170.80355 |  | 0.4245 |
| VASP | r2scan+rvv10 (spin) | 500 | K4Cu4Cl12 | 23.138 | 7 | −171.91446 |  | 0.0080 |
| VASP | r2scan+rvv10 (spin) | 500 | K4Cu4Cl12 | 23.138 | 7 | −171.92660 |  | 0.0824 |
| VASP | r2scan+rvv10 (spin) | 500 | K4Cu4Cl12 | 23.138 | 7 | −171.91897 |  | 0.0111 |
| VASP | r2scan+rvv10 (spin) | 500 | K8Cu8Cl24 | 23.138 | 4 | −343.83677 |  | 0.0836 |
| VASP | r2scan+rvv10 (spin) | 500 | K4Cu4Cl12 | 23.138 | 7 | −171.91437 |  | 0.0075 |
| VASP | r2scan+rvv10 (spin) | 600 | K4Cu4Cl12 | 23.138 | 20 | −171.93197 | 0.032 | 0.0871 |
| VASP | r2scan+rvv10 (spin) | 500 | Cu7Cl1O8 | 11.175 | 4 | −138.03814 |  | 0.0818 |
| VASP | r2scan+rvv10 (spin) | 600 | Cu7Cl1O8 | 11.144 | 8 | −137.99907 | 0.005 | 0.0029 |
| VASP | r2scan+rvv10 | 500 | Cu7Cl1O8 | 11.144 | 8 | −138.02467 |  | 0.0216 |
| VASP | r2scan+rvv10 (spin) | 500 | Cu7Cl1O8 | 11.144 | 8 | −138.05460 |  | 0.0108 |
| VASP | r2scan+rvv10 (spin) | 500 | Cu7Cl1O8 | 11.144 | 8 | −138.06063 |  | 0.0421 |
| VASP | r2scan+rvv10 (spin) | 500 | Cu7Cl1O8 | 11.144 | 13 | −138.06842 |  | 0.0434 |
| VASP | r2scan+rvv10 (spin) | 600 | Cu7Cl1O8 | 11.144 | 40 | −138.02732 | 0.203 | 0.0459 |
| VASP | r2scan+rvv10 (spin) | 500 | Cu1Cl2 | 23.128 | 25 | −24.36504 |  | 0.0871 |
| VASP | r2scan+rvv10 (spin) | 600 | Cu1Cl2 | 21.178 | 25 | −24.38651 | 0.010 | 0.0034 |
| VASP | r2scan+rvv10 (spin) | 600 | Cu1Cl2 | 21.162 | 25 | −24.38641 | 0.023 | 0.0008 |
| VASP | r2scan+rvv10 (spin) | 600 | Cu1Cl2 | 21.162 | 138 | −24.38665 | 0.091 | 0.0021 |
| VASP | r2scan+rvv10 | 500 | Cu1Cl2 | 21.162 | 41 | −24.13643 |  | 0.0247 |
| VASP | r2scan+rvv10 (spin) | 500 | Cu1Cl2 | 21.162 | 41 | −24.38846 |  | 0.0016 |
| VASP | r2scan+rvv10 (spin) | 500 | Cu2Cl4 | 21.162 | 34 | −48.74661 |  | 0.0020 |
| VASP | r2scan+rvv10 (spin) | 500 | Cu2Cl4 | 21.162 | 25 | −48.77505 |  | 0.0049 |
| VASP | r2scan+rvv10 (spin) | 500 | Cu2Cl4 | 21.162 | 32 | −48.78576 |  | 0.0073 |
| VASP | r2scan+rvv10 (spin) | 500 | Cu1Cl2 | 21.162 | 60 | −24.38833 |  | 0.0021 |
| VASP | r2scan+rvv10 (spin) | 500 | Cu2Cl4 | 21.162 | 37 | −48.75330 |  | 0.0092 |
| VASP | r2scan+rvv10 (spin) | 500 | Cu1Cl2 | 21.162 | 46 | −24.38849 |  | 0.0016 |
| VASP | r2scan+rvv10 (spin) | 600 | Cu2Cl4 | 21.162 | 58 | −48.78256 | 0.056 | 0.0099 |
| VASP | r2scan+rvv10 (spin) | 500 | K2Ag10Cl14 | 23.129 | 6 | −307.82689 |  | 0.0896 |
| VASP | r2scan+rvv10 | 600 | K2Ag10Cl14 | 22.330 | 12 | −308.07985 | −0.017 | 0.0124 |
| VASP | r2scan+rvv10 (spin) | 500 | K2Ag10Cl14 | 22.330 | 21 | −307.81272 |  | 0.0234 |
| VASP | r2scan+rvv10 | 500 | K2Ag10Cl14 | 22.330 | 21 | −307.81177 |  | 0.0267 |
| VASP | r2scan+rvv10 (spin) | 500 | K2Ag10Cl14 | 22.330 | 21 | −307.81177 |  | 0.0264 |
| VASP | r2scan+rvv10 (spin) | 500 | K2Ag10Cl14 | 22.330 | 21 | −307.81177 |  | 0.0267 |
| VASP | r2scan+rvv10 (spin) | 500 | K2Ag10Cl14 | 22.330 | 21 | −307.81180 |  | 0.0246 |
| VASP | r2scan+rvv10 (spin) | 500 | K2Ag10Cl14 | 22.330 | 21 | −307.81284 |  | 0.0253 |
| VASP | r2scan+rvv10 (spin) | 500 | K2Ag10Cl14 | 22.330 | 21 | −307.81178 |  | 0.0277 |
| VASP | r2scan+rvv10 | 600 | K2Ag10Cl14 | 22.330 | 42 | −308.02387 | 0.105 | 0.0249 |
| VASP | r2scan+rvv10 (spin) | 500 | K2Ag2Cl6 | 25.742 | 6 | −101.16508 |  | 0.0228 |
| VASP | r2scan+rvv10 (spin) | 600 | K2Ag2Cl6 | 25.113 | 6 | −101.24079 | −0.007 | 0.0025 |
| VASP | r2scan+rvv10 | 500 | K2Ag2Cl6 | 25.113 | 13 | −101.33785 |  | 0.0121 |
| VASP | r2scan+rvv10 (spin) | 500 | K2Ag2Cl6 | 25.113 | 13 | −101.33785 |  | 0.0121 |
| VASP | r2scan+rvv10 (spin) | 500 | K2Ag2Cl6 | 25.113 | 13 | −101.33785 |  | 0.0115 |
| VASP | r2scan+rvv10 (spin) | 600 | K2Ag2Cl6 | 25.113 | 32 | −101.35090 | −0.097 | 0.0114 |
| VASP | r2scan+rvv10 (spin) | 600 | K2Ag2Cl6 | 25.113 | 32 | −101.35090 | −0.097 | 0.0110 |
| VASP | r2scan+rvv10 (spin) | 500 | Na5Cl6Li1 | 21.153 | 10 | −80.46149 |  | 0.0303 |
| VASP | r2scan+rvv10 | 600 | Na5Cl6Li1 | 20.565 | 8 | −80.49197 | 0.021 | 0.0051 |
| VASP | r2scan+rvv10 | 600 | Na5Cl6Li1 | 20.565 | 33 | −80.49394 | 0.132 | 0.0044 |
| VASP | r2scan+rvv10 (spin) | 500 | K8Cu8Cl20O2 | 24.951 | 4 | −330.22696 |  | 0.3572 |
| VASP | r2scan+rvv10 (spin) | 600 | K8Cu8Cl20O2 | 23.828 | 4 | −330.39524 | 0.005 | 0.0084 |
| VASP | r2scan+rvv10 (spin) | 600 | K8Cu8Cl20O2 | 23.828 | 12 | −330.39534 | 0.054 | 0.0085 |
| VASP | r2scan+rvv10 | 500 | K8Cu8Cl20O2 | 23.828 | 6 | −328.48554 |  | 0.3160 |
| VASP | r2scan+rvv10 (spin) | 500 | K8Cu8Cl20O2 | 23.828 | 6 | −330.39403 |  | 0.0239 |
| VASP | r2scan+rvv10 (spin) | 500 | K8Cu8Cl20O2 | 23.828 | 6 | −330.52878 |  | 0.1938 |
| VASP | r2scan+rvv10 (spin) | 500 | K8Cu8Cl20O2 | 23.828 | 6 | −330.49780 |  | 0.1824 |
| VASP | r2scan+rvv10 (spin) | 500 | K8Cu8Cl20O2 | 23.828 | 6 | −330.51461 |  | 0.1811 |
| VASP | r2scan+rvv10 (spin) | 500 | K8Cu8Cl20O2 | 23.828 | 6 | −330.53033 |  | 0.1922 |
| VASP | r2scan+rvv10 (spin) | 500 | K8Cu8Cl20O2 | 23.828 | 6 | −330.51704 |  | 0.1806 |
| VASP | r2scan+rvv10 (spin) | 600 | K8Cu8Cl20O2 | 23.828 | 10 | −330.53321 | −0.001 | 0.1799 |
